# Local structure and the atoms' vibrations: TiMn2Se4O2, polymorph S11

The nominal charges in TiMn2Se4O2 are Ti +4, Mn +4, Se -2 and O -2.

Local structure and the atoms' vibrations of polymorph S11: near contacts, from the learned potential's harmonic phonons
| Pair | Contacts in the primitive cell | Mean length (Å) | Static variance (Å²) | Thermal σ² at 20 K (Å²) | At 300 K | Range of lengths (Å) | Range of σ² at 300 K |
| --- | --- | --- | --- | --- | --- | --- | --- |
| Ti–O | 8 | 1.899 | 0.0018 | 0.0028 | 0.0040 | 1.844 to 1.967 | 0.0032 to 0.0050 |
| Mn–O | 4 | 2.057 | 0.0007 | 0.0031 | 0.0052 | 2.024 to 2.084 | 0.0045 to 0.0059 |
| Ti–Se | 4 | 2.734 | 0.0059 | 0.0030 | 0.0092 | 2.648 to 2.833 | 0.0065 to 0.0131 |
| Mn–Se | 15 | 2.679 | 0.0065 | 0.0032 | 0.0100 | 2.519 to 2.845 | 0.0050 to 0.0191 |
| Se–Se | 4 | 2.375 | 0.0016 | 0.0017 | 0.0032 | 2.341 to 2.440 | 0.0027 to 0.0044 |

The atoms' vibrations in S11, where β is the reduced partition function ratio for a nominal isotope one unit heavier than the element's mean mass
| Element | Kinetic energy at 300 K (meV) | Mean force constant (N/m) | 1000 ln β per mass unit at 300 K | At 600 K |
| --- | --- | --- | --- | --- |
| O | 53.54 | 210 | 33.58 | 9.13 |
| Ti | 46.92 | 337 | 6.44 | 1.71 |
| Mn | 40.83 | 91 | 1.42 | 0.36 |
| Se | 40.62 | 117 | 0.89 | 0.23 |

Limits and warnings
The motion is harmonic, so the peaks are symmetric. These values have no error bar of their own.
The potential has no spins, so magnetic order, its heat capacity and its coupling to the lattice are left out.
For Mn in S11 44% of the rms force isn't harmonic at 600 K, so that element's motion is rough from there.
No separate long-range electric term is added to the phonons, so the splitting of longitudinal from transverse optical modes is missing at Γ and rough near it.

Wall time and hardware
The phonons, the pair distributions and the neutron spectra together, in the learned potential, for S11 (18 atoms in the cell): 26 s on one H100 and 20 CPU cores, both shared with up to five other calculations.
